# Thermoelectric transport: CsAlSnAs2, polymorph F2

The nominal charges in CsAlSnAs2 are Cs +1, Al +3, Sn +2 and As -3.

Seebeck coefficient from the bands alone at 300 K, by net doping, for F2-1 with a gap of 1.63 eV, and for each other ordering listed with its own gap, in μV/K (VASP, r²SCAN without spin–orbit coupling; BoltzTraP2; ± is the largest change with a tenth of the k-points left out)
| State | Carriers | 10¹⁸ per cm³ | 10¹⁹ | 10²⁰ | 10¹⁹, with the rate following the density of states |
| --- | --- | --- | --- | --- | --- |
| F2-1 | holes | +461 | +265 ± 1 | +98 | +218 |
| F2-1 | electrons | −376 | −190 ± 1 | −70 | −137 |
| F2-5 | holes | +464 | +269 ± 1 | +102 | +223 |
| F2-5 | electrons | −371 | −184 ± 1 | −68 | −134 |

Means over the polymorph's orderings, by the shares that they stand for at 300 K
| Quantity | Mean | Least | Most | Share covered |
| --- | --- | --- | --- | --- |
| Holes' Seebeck coefficient from the bands at 10¹⁹ per cm³ and 300 K (μV/K) | +267 ± 1 | 265 | 269 | 0.96 |
| Electrons' Seebeck coefficient from the bands at 10¹⁹ per cm³ and 300 K (μV/K) | −187 ± 1 | −190 | −184 | 0.96 |

No power factor or zT
Neither is given for holes and electrons in F2-1 and F2-5, since their scattering wasn't calculated.
